# Powder patterns and thermal motion: RbMgAuBr4, polymorph S2

DFT here is VASP in r²SCAN+rVV10.

The nominal charges in RbMgAuBr4 are Rb +1, Mg +2, Au +1 and Br -1.

Conventional cell of polymorph S2 at 300 K, from DFT's static cell and the learned potential's expansion by zero-point and thermal motion together
| Space group | a (Å) | b | c | α (°) | β | γ |
| --- | --- | --- | --- | --- | --- | --- |
| P-1 | 6.897 | 14.164 | 18.296 | 74.2 | 88.6 | 87.7 |

Its highest X-ray peaks from 2θ = 3.1° to 70°, simulated for a wavelength of 1.5406 Å and lines 0.12° wide, each given by the reflection that adds the most at its top, and how far the learned potential's own cell would shift that
| h k l | d (Å) | 2θ (°) | Peak's height (highest = 100) | Shift in 2θ (°) |
| --- | --- | --- | --- | --- |
| 0 1 1 | 12.550 | 7.04 | 100 | 0.03 |
| 1 1 5 | 3.263 | 27.31 | 73 | 0.04 |
| −1 1 5 | 3.200 | 27.86 | 64 | 0.09 |
| 2 −2 0 | 3.032 | 29.44 | 47 | 0.09 |
| 1 2 −4 | 2.990 | 29.86 | 56 | 0.09 |
| 1 3 5 | 2.977 | 30.00 | 74 | 0.07 |

Mean square displacements in S2 at 300 K, in the learned potential (Å²)
| Mg | Br | Rb | Au |
| --- | --- | --- | --- |
| 0.0199 | 0.0268 | 0.0373 | 0.0291 |

Limits and warnings
Texture, absorption, anomalous scattering and diffuse scattering are left out.
In S2 49% of the rms force at 600 K isn't harmonic, so its values at that temperature and above are rough.
For Rb in S2 53% of the rms force isn't harmonic at 300 K, so that element's motion is rough from there.
No separate long-range electric term is added to the phonons, so the splitting of longitudinal from transverse optical modes is missing at Γ and rough near it.
